# A search for the whole electrode reaction for S1: EuAs3W3O18

Its self-consistent runs, the preliminary ones and those for corrections included. Energies and band edges depend on the cutoff and k-points, and different programs and functionals share no zero
| Program | Functional | Cutoff (eV) | Cell | Å³/atom | k-points | Energy (eV) | Pressure (GPa) | Largest force (eV/Å) |
| --- | --- | --- | --- | --- | --- | --- | --- | --- |
| VASP | r2scan+rvv10 (spin) | 500 | As8O20 | 12.287 | 9 | −264.60249 |  | 0.0824 |
| VASP | r2scan+rvv10 | 600 | As8O20 | 12.138 | 6 | −264.63258 | −0.054 | 0.0322 |
| VASP | r2scan+rvv10 | 600 | As8O20 | 12.138 | 18 | −264.64078 | −0.042 | 0.0330 |
| VASP | r2scan+rvv10 (spin) | 500 | W8O24 | 13.453 | 10 | −637.95511 |  | 0.4422 |
| VASP | r2scan+rvv10 | 600 | W8O24 | 12.775 | 6 | −638.16603 | −0.126 | 0.0266 |
| VASP | r2scan+rvv10 | 600 | W8O24 | 12.775 | 26 | −638.22359 | −0.136 | 0.0667 |
| VASP | r2scan+rvv10 (spin) | 500 | Eu2As2O8 | 12.292 | 8 | −181.08066 |  | 0.1109 |
| VASP | r2scan+rvv10 (spin) | 600 | Eu2As2O8 | 12.089 | 8 | −181.11244 | 0.037 | 0.0014 |
| VASP | r2scan+rvv10 (spin) | 600 | Eu2As2O8 | 12.089 | 36 | −181.11246 | −0.032 | 0.0011 |
| VASP | r2scan+rvv10 (spin) | 500 | Eu2As2O8 | 12.089 | 14 | −181.10155 |  | 0.0090 |
| VASP | r2scan+rvv10 (spin) | 500 | Eu2As2O8 | 12.089 | 14 | −181.10125 |  | 0.0091 |
| VASP | r2scan+rvv10 (spin) | 500 | Eu4As4O16 | 12.089 | 20 | −362.19256 |  | 0.0224 |
| VASP | r2scan+rvv10 (spin) | 500 | Eu2As2O8 | 12.089 | 16 | −181.10301 |  | 0.0089 |
| VASP | r2scan+rvv10 (spin) | 600 | Eu2As2O8 | 12.089 | 26 | −181.11252 | −0.092 | 0.0041 |
| VASP | r2scan+rvv10 (spin) | 500 | Li6As2 | 15.905 | 10 | −59.47556 |  | 0.0270 |
| VASP | r2scan+rvv10 | 600 | Li6As2 | 15.836 | 8 | −59.46528 | −0.003 | 0.0033 |
| VASP | r2scan+rvv10 | 600 | Li6As2 | 15.836 | 24 | −59.50529 | −0.176 | 0.0012 |
| VASP | r2scan+rvv10 (spin) | 500 | Li2O1 | 7.961 | 16 | −19.90133 |  | 0.0000 |
| VASP | r2scan+rvv10 | 600 | Li2O1 | 7.968 | 10 | −19.90801 | 0.002 | 0.0000 |
| VASP | r2scan+rvv10 | 600 | Li2O1 | 7.968 | 35 | −19.90823 | 0.003 | 0.0000 |
| VASP | r2scan+rvv10 (spin) | 500 | W1 | 15.936 | 20 | −53.06395 |  | 0.0000 |
| VASP | r2scan+rvv10 | 600 | W1 | 15.806 | 56 | −53.12511 | 0.123 | 0.0000 |
| VASP | r2scan+rvv10 (spin) | 500 | W1 | 15.806 | 104 | −53.12903 |  | 0.0000 |
| VASP | r2scan+rvv10 | 500 | W1 | 15.806 | 104 | −53.12903 |  | 0.0000 |
| VASP | r2scan+rvv10 | 600 | W1 | 15.806 | 220 | −53.14723 | −0.323 | 0.0000 |
